# A pull to the peak of the stress for F2-14: Mn5Co3F26

Its self-consistent runs, the preliminary ones and those for corrections included. Energies and band edges depend on the cutoff and k-points, and different programs and functionals share no zero
| Program | Functional | Cutoff (eV) | Cell | Å³/atom | k-points | Energy (eV) | Pressure (GPa) | Largest force (eV/Å) |
| --- | --- | --- | --- | --- | --- | --- | --- | --- |
| Our DFT code | r2scan+rvv10 (spin) | 500 | Co3Mn5F26 | 11.655 | 16 | −55962.90605 | −0.113 | 0.2679 |
| Our DFT code | r2scan+rvv10 (spin) | 500 | Co3Mn5F26 | 11.480 | 26 | −55962.94450 | −0.001 | 0.0005 |
| Our DFT code | r2scan+rvv10 (spin) | 500 | Co3Mn5F26 | 11.480 | 52 | −55962.94461 | −0.001 | 0.0011 |
| Our DFT code | r2scan+rvv10 (spin) | 500 | Co3Mn5F26 | 11.530 | 43 | −55962.93332 | −0.008 | 0.0019 |
| Our DFT code | r2scan+rvv10 (spin) | 500 | Co3Mn5F26 | 11.646 | 43 | −55962.93211 | −0.406 | 0.0016 |
| Our DFT code | r2scan+rvv10 (spin) | 500 | Co3Mn5F26 | 11.646 | 43 | −55962.92880 | −0.532 | 0.0011 |
| Our DFT code | r2scan+rvv10 (spin) | 500 | Co3Mn5F26 | 11.530 | 43 | −55962.91523 | −0.026 | 0.0012 |
| Our DFT code | r2scan+rvv10 (spin) | 500 | Co3Mn5F26 | 11.530 | 43 | −55962.92724 | 0.009 | 0.0013 |
| Our DFT code | r2scan+rvv10 (spin) | 500 | Co3Mn5F26 | 11.530 | 43 | −55962.92706 | 0.026 | 0.0017 |
| Our DFT code | r2scan+rvv10 (spin) | 500 | Co3Mn5F26 | 11.589 | 43 | −55962.93557 | −0.241 | 0.0015 |
| Our DFT code | r2scan+rvv10 (spin) | 500 | Co3Mn5F26 | 11.588 | 43 | −55962.93558 | −0.229 | 0.0020 |
| Our DFT code | r2scan+rvv10 (spin) | 500 | Co3Mn5F26 | 11.589 | 43 | −55962.93559 | −0.236 | 0.0016 |
| Our DFT code | r2scan+rvv10 (spin) | 500 | Co3Mn5F26 | 11.912 | 43 | −55962.84061 | −0.515 | 0.0022 |
| Our DFT code | r2scan+rvv10 (spin) | 500 | Co3Mn5F26 | 11.914 | 43 | −55962.84112 | −0.537 | 0.0019 |
| Our DFT code | r2scan+rvv10 (spin) | 500 | Co3Mn5F26 | 11.916 | 43 | −55962.84124 | −0.549 | 0.0017 |
| Our DFT code | r2scan+rvv10 (spin) | 500 | Co3Mn5F26 | 11.916 | 43 | −55962.84143 | −0.553 | 0.0022 |
| Our DFT code | r2scan+rvv10 (spin) | 500 | Co3Mn5F26 | 11.914 | 43 | −55962.84154 | −0.546 | 0.0018 |
| Our DFT code | r2scan+rvv10 (spin) | 500 | Co3Mn5F26 | 11.912 | 43 | −55962.84161 | −0.532 | 0.0025 |
| Our DFT code | r2scan+rvv10 (spin) | 500 | Co3Mn5F26 | 11.697 | 43 | −55962.91200 | −0.397 | 0.0021 |
| Our DFT code | r2scan+rvv10 (spin) | 500 | Co3Mn5F26 | 11.698 | 43 | −55962.91204 | −0.405 | 0.0019 |
| Our DFT code | r2scan+rvv10 (spin) | 500 | Co3Mn5F26 | 11.807 | 43 | −55962.87901 | −0.500 | 0.0019 |
| Our DFT code | r2scan+rvv10 (spin) | 500 | Co3Mn5F26 | 11.806 | 43 | −55962.87904 | −0.501 | 0.0018 |
| Our DFT code | r2scan+rvv10 (spin) | 500 | Co3Mn5F26 | 11.914 | 43 | −55962.84123 | −0.536 | 0.0015 |
| Our DFT code | r2scan+rvv10 (spin) | 500 | Co3Mn5F26 | 11.913 | 43 | −55962.84135 | −0.537 | 0.0023 |
| Our DFT code | r2scan+rvv10 (spin) | 500 | Co3Mn5F26 | 11.912 | 43 | −55962.84160 | −0.535 | 0.0009 |
| Our DFT code | r2scan+rvv10 (spin) | 500 | Co3Mn5F26 | 11.912 | 43 | −55962.84160 | −0.534 | 0.0009 |
| Our DFT code | r2scan+rvv10 (spin) | 500 | Co3Mn5F26 | 11.912 | 43 | −55962.84159 | −0.531 | 0.0008 |
| Our DFT code | r2scan+rvv10 (spin) | 500 | Co3Mn5F26 | 12.017 | 43 | −55962.80395 | −0.523 | 0.0019 |
| Our DFT code | r2scan+rvv10 (spin) | 500 | Co3Mn5F26 | 12.012 | 43 | −55962.80441 | −0.511 | 0.0015 |
| Our DFT code | r2scan+rvv10 (spin) | 500 | Co3Mn5F26 | 11.999 | 43 | −55962.80519 | −0.492 | 0.0003 |
| Our DFT code | r2scan+rvv10 (spin) | 500 | Co3Mn5F26 | 12.005 | 43 | −55962.80498 | −0.501 | 0.0020 |
| Our DFT code | r2scan+rvv10 (spin) | 500 | Co3Mn5F26 | 11.859 | 43 | −55962.86062 | −0.525 | 0.0014 |
| Our DFT code | r2scan+rvv10 (spin) | 500 | Co3Mn5F26 | 11.959 | 43 | −55962.82287 | −0.519 | 0.0017 |
